# Excerpts of the DFT runs: AlAg10B5Se6S8

Calculated with VASP (r²SCAN+rVV10).

The nominal charges in AlAg10B5Se6S8 are Al +3, Ag +1, B +3, Se -2 and S -2.

VASP, the last line of OSZICAR for every state that had DFT:
polymorph F1, state F1-1, 30 atoms: 1 F= -.38760850E+03 E0= -.38760850E+03  d E =-.210928E-43
    E0 / atoms = -387.60850 / 30 = -12.92028 eV
polymorph S49, state S49, 60 atoms: 1 F= -.77503526E+03 E0= -.77503526E+03  d E =-.100198E-32
    E0 / atoms = -775.03526 / 60 = -12.91725 eV
polymorph F3, state F3-1, 30 atoms: 1 F= -.38751667E+03 E0= -.38751667E+03  d E =-.788597-100
    E0 / atoms = -387.51667 / 30 = -12.91722 eV
polymorph F2, state F2-1, 60 atoms: 1 F= -.77500542E+03 E0= -.77500542E+03  d E =-.307566E-40
    E0 / atoms = -775.00542 / 60 = -12.91676 eV
polymorph F1, state F1-5, 30 atoms: 1 F= -.38749838E+03 E0= -.38749838E+03  d E =-.454094E-27
    E0 / atoms = -387.49838 / 30 = -12.91661 eV
polymorph S61, state S61, 60 atoms: 1 F= -.77494928E+03 E0= -.77494928E+03  d E =-.148772E-64
    E0 / atoms = -774.94928 / 60 = -12.91582 eV
polymorph S124, state S124, 30 atoms: 1 F= -.38744461E+03 E0= -.38744461E+03  d E =-.175615E-27
    E0 / atoms = -387.44461 / 30 = -12.91482 eV
polymorph S149, state S149, 60 atoms: 1 F= -.77486971E+03 E0= -.77486971E+03  d E =-.112051E-57
    E0 / atoms = -774.86971 / 60 = -12.91450 eV
polymorph F3, state F3-51, 60 atoms: 1 F= -.77485080E+03 E0= -.77485080E+03  d E =-.806721E-53
    E0 / atoms = -774.85080 / 60 = -12.91418 eV
polymorph F2, state F2-37, 60 atoms: 1 F= -.77478258E+03 E0= -.77478258E+03  d E =-.130486E-42
    E0 / atoms = -774.78258 / 60 = -12.91304 eV
polymorph S232, state S232, 30 atoms: 1 F= -.38738285E+03 E0= -.38738285E+03  d E =-.204583E-54
    E0 / atoms = -387.38285 / 30 = -12.91276 eV
polymorph S150, state S150, 60 atoms: 1 F= -.77472364E+03 E0= -.77472364E+03  d E =-.382781E-48
    E0 / atoms = -774.72364 / 60 = -12.91206 eV
polymorph F1, state F1-32, 30 atoms: 1 F= -.38735324E+03 E0= -.38735324E+03  d E =-.675167E-73
    E0 / atoms = -387.35324 / 30 = -12.91177 eV
polymorph F3, state F3-219, 60 atoms: 1 F= -.77463497E+03 E0= -.77463497E+03  d E =-.899464E-40
    E0 / atoms = -774.63497 / 60 = -12.91058 eV
polymorph F2, state F2-253, 60 atoms: 1 F= -.77456915E+03 E0= -.77456915E+03  d E =-.982967E-44
    E0 / atoms = -774.56915 / 60 = -12.90949 eV
polymorph F3, state F3-410, 60 atoms: 1 F= -.77439780E+03 E0= -.77439780E+03  d E =-.868328E-64
    E0 / atoms = -774.39780 / 60 = -12.90663 eV
polymorph F2, state F2-476, 60 atoms: 1 F= -.77431087E+03 E0= -.77431087E+03  d E =-.881829E-74
    E0 / atoms = -774.31087 / 60 = -12.90518 eV
polymorph F1, state F1-167, 30 atoms: 1 F= -.38710483E+03 E0= -.38710483E+03  d E =-.828638E-25
    E0 / atoms = -387.10483 / 30 = -12.90349 eV
polymorph F1, state F1-SQS, 30 atoms: 1 F= -.38615307E+03 E0= -.38615307E+03  d E =-.162661E-30
    E0 / atoms = -386.15307 / 30 = -12.87177 eV
The same for the competing phases that are in no reaction up to 1200 K:
B6S, 14 atoms: 1 F= -.10745633E+03 E0= -.10745633E+03  d E =-.183145E-27
    E0 / atoms = -107.45633 / 14 = -7.67545 eV
BS2 (a lone molecule), 3 atoms: 1 F= -.21735072E+02 E0= -.21735072E+02  d E =-.269711E-14  mag=     1.0000
    E0 / atoms = -21.73507 / 3 = -7.24502 eV
Se2 (a lone molecule), 2 atoms: 1 F= -.26864818E+02 E0= -.26864818E+02  d E =-.129610E-20  mag=     2.0000
    E0 / atoms = -26.86482 / 2 = -13.43241 eV

VASP's OSZICAR for state F1-1:
       N       E                     dE             d eps       ncg     rms          rms(c)
DAV:   1    -0.387818020277E+03   -0.38782E+03   -0.81169E+00  7592   0.156E+01    0.394E+00
DAV:   2    -0.387597457590E+03    0.22056E+00   -0.91395E-01  7856   0.944E+00    0.251E+00
DAV:   3    -0.387609225974E+03   -0.11768E-01   -0.25533E-01  7912   0.184E+00    0.138E+00
DAV:   4    -0.387610065196E+03   -0.83922E-03   -0.54808E-02  7728   0.236E+00    0.634E-01
DAV:   5    -0.387608451144E+03    0.16141E-02   -0.14504E-02  7584   0.123E+00    0.977E-02
DAV:   6    -0.387608477005E+03   -0.25861E-04   -0.14310E-03  8560   0.252E-01    0.744E-02
DAV:   7    -0.387608492695E+03   -0.15690E-04   -0.17311E-04  7032   0.627E-02    0.269E-02
DAV:   8    -0.387608495155E+03   -0.24606E-05   -0.19646E-05  4344   0.339E-02
   1 F= -.38760850E+03 E0= -.38760850E+03  d E =-.210928E-43

VASP's OUTCAR for state F1-1, positions and forces, with the atoms in the order B B B B B Al S S S S S S S S Se Se Se Se Se Se Ag Ag Ag Ag Ag Ag Ag Ag Ag Ag:
 POSITION                                       TOTAL-FORCE (eV/Angst)
 -----------------------------------------------------------------------------------
      1.11646      1.13126      1.11404         0.015347      0.006680      0.015521
      3.32456      6.99634      3.27553         0.006520      0.004682      0.008710
      9.83579      7.58266      9.57167         0.018930      0.005557     -0.014708
      7.99392      7.69343      7.45318         0.021711     -0.019054     -0.025417
      8.72936      6.58301      1.17480         0.010610      0.002275     -0.015158
      4.29238      4.20611      5.13684         0.005377     -0.003367     -0.015374
     10.09058      9.39627      9.36032         0.013888      0.005253      0.009375
      9.53266      6.78825      7.94883         0.000139      0.002987      0.006652
      3.95181      6.49464      4.88063        -0.005064     -0.006090      0.004202
      7.78007      8.11083      5.73365        -0.016934      0.018533      0.008033
      2.78994      5.80487      2.03695        -0.014016      0.003387     -0.001044
      1.17530      3.05502      1.24181        -0.002242      0.006970     -0.005496
      3.37353      8.79213      2.97947        -0.007155     -0.003024     -0.001518
      6.88366      0.40034      0.64521        -0.019859      0.002153     -0.046718
      5.15265      2.88094      3.34900         0.010109     -0.010960      0.007240
      4.02141      4.35473      9.58929        -0.008346     -0.009279      0.028008
      6.01797      4.46647      6.78607        -0.004180      0.007282      0.005846
      6.45480      7.82732      8.72915        -0.013254      0.000818      0.021512
      2.26462      3.06288      5.81674         0.018320      0.006020     -0.005584
      7.09463      6.29932      2.42473         0.015849     -0.010529      0.008168
      5.98393      8.64348      2.77888         0.011912      0.004335      0.004775
      5.29663      8.63681      5.65284        -0.005298      0.002918     -0.001830
      4.76290      1.70302      0.17252        -0.000354     -0.001337     -0.000786
      5.03950      6.35868      0.70283        -0.002734     -0.011502      0.002671
      8.70647      4.31065      7.95444        -0.007205     -0.001268     -0.008881
      7.34364      2.16790      4.66447        -0.000961     -0.002831      0.007962
      6.20373      3.91007      1.21144        -0.033344      0.003355      0.017173
      7.46515      5.17004      4.74719         0.006633     -0.001707     -0.015949
      5.11309     10.10834      8.12689        -0.005948     -0.007087      0.003670
      8.33628     10.08940      7.53406        -0.008452      0.004830     -0.001053
 -----------------------------------------------------------------------------------
    total drift:                                0.000236     -0.002369     -0.002380
